# Powder patterns and thermal motion: Ca3Sc2P4O16, polymorph S9

DFT here is VASP in r²SCAN+rVV10.

The nominal charges in Ca3Sc2P4O16 are Ca +2, Sc +3, P +5 and O -2.

Conventional cell of polymorph S9 at 300 K, from DFT's static cell and the learned potential's expansion by zero-point and thermal motion together
| Space group | a (Å) | b | c | α (°) | β | γ |
| --- | --- | --- | --- | --- | --- | --- |
| P1 | 6.435 | 6.559 | 15.624 | 87.9 | 85.5 | 78.9 |

Its highest X-ray peaks from 2θ = 3.1° to 70°, simulated for a wavelength of 1.5406 Å and lines 0.12° wide, each given by the reflection that adds the most at its top, and how far the learned potential's own cell would shift that
| h k l | d (Å) | 2θ (°) | Peak's height (highest = 100) | Shift in 2θ (°) |
| --- | --- | --- | --- | --- |
| 1 0 3 | 4.156 | 21.36 | 46 | −0.05 |
| 0 2 0 | 3.218 | 27.70 | 40 | −0.01 |
| 2 0 0 | 3.149 | 28.31 | 100 | 0.00 |
| 0 2 −2 | 2.951 | 30.26 | 59 | −0.03 |
| 1 0 5 | 2.876 | 31.08 | 57 | −0.09 |
| 1 0 −5 | 2.715 | 32.96 | 55 | −0.03 |

Mean square displacements in S9 at 300 K, in the learned potential (Å²)
| O | P | Ca | Sc |
| --- | --- | --- | --- |
| 0.0113 | 0.0060 | 0.0183 | 0.0052 |

Limits and warnings
Texture, absorption, anomalous scattering and diffuse scattering are left out.
With the force constants interpolated between the supercell's own wave vectors, S9 has imaginary modes down to 0.42i THz, which are left out of any sum that meets them. At q = (1/2, 3/8, 0) in the conventional cell's reciprocal axes, interpolation gives 0.42i THz, and a supercell that holds that wave vector gives 0.34i THz. So the structure may distort when cold, and values that hang on the lowest modes are unsure.
For Ca in S9 45% of the rms force isn't harmonic at 600 K, so that element's motion is rough from there.
No separate long-range electric term is added to the phonons, so the splitting of longitudinal from transverse optical modes is missing at Γ and rough near it.
